# A search for the first reaction for S2: Zr5Po4F12

Its self-consistent runs, the preliminary ones and those for corrections included. Energies and band edges depend on the program, functional, cutoff and k-points. VASP's pressures are less well converged than its energies
| Program | Functional | Cutoff (eV) | Cell | Å³/atom | k-points | Energy (eV) | Pressure (GPa) | Largest force (eV/Å) |
| --- | --- | --- | --- | --- | --- | --- | --- | --- |
| VASP | r2scan+rvv10 (spin) | 500 | Zr4F16 | 12.027 | 11 | −224.07133 |  | 0.0439 |
| VASP | r2scan+rvv10 | 600 | Zr4F16 | 11.858 | 6 | −224.08646 | −0.092 | 0.0165 |
| VASP | r2scan+rvv10 | 600 | Zr4F16 | 11.858 | 32 | −224.08628 | −0.094 | 0.0166 |
| VASP | r2scan+rvv10 (spin) | 500 | Zr1Po2 | 33.777 | 12 | −144.16576 |  | 0.0317 |
| VASP | r2scan+rvv10 | 600 | Zr1Po2 | 33.098 | 13 | −144.24980 | −0.021 | 0.0007 |
| VASP | r2scan+rvv10 (spin) | 500 | Zr1Po2 | 33.098 | 38 | −144.20401 |  | 0.0069 |
| VASP | r2scan+rvv10 | 500 | Zr1Po2 | 33.098 | 38 | −144.20401 |  | 0.0062 |
| VASP | r2scan+rvv10 | 600 | Zr1Po2 | 33.098 | 147 | −144.23696 | 0.163 | 0.0034 |
| VASP | r2scan+rvv10 (spin) | 500 | Al10O16 | 9.125 | 8 | −240.58110 |  | 0.3450 |
| VASP | r2scan+rvv10 (spin) | 600 | Al10O16 | 9.067 | 8 | −240.60409 | 0.069 | 0.0064 |
| VASP | r2scan+rvv10 | 500 | Al10O16 | 9.067 | 10 | −240.20848 |  | 0.4661 |
| VASP | r2scan+rvv10 (spin) | 500 | Al10O16 | 9.067 | 10 | −240.61186 |  | 0.0063 |
| VASP | r2scan+rvv10 (spin) | 500 | Al10O16 | 9.067 | 10 | −240.59540 |  | 0.0712 |
| VASP | r2scan+rvv10 (spin) | 500 | Al10O16 | 9.067 | 18 | −240.40146 |  | 0.2677 |
| VASP | r2scan+rvv10 (spin) | 600 | Al10O16 | 9.067 | 24 | −240.60616 | 0.078 | 0.0062 |
| VASP | r2scan+rvv10 (spin) | 500 | Al4O6 | 8.514 | 13 | −95.09788 |  | 0.0292 |
| VASP | r2scan+rvv10 | 600 | Al4O6 | 8.441 | 10 | −95.10422 | 0.030 | 0.0027 |
| VASP | r2scan+rvv10 | 600 | Al4O6 | 8.441 | 32 | −95.10554 | 0.064 | 0.0028 |
| VASP | r2scan+rvv10 (spin) | 500 | Al4O6 | 9.364 | 20 | −94.79500 |  | 0.0631 |
| VASP | r2scan+rvv10 | 600 | Al4O6 | 9.300 | 13 | −94.79479 | 0.026 | 0.0050 |
| VASP | r2scan+rvv10 | 600 | Al4O6 | 9.300 | 69 | −94.79678 | 0.013 | 0.0050 |
| VASP | r2scan+rvv10 (spin) | 500 | Al16O24 | 8.998 | 8 | −379.15759 |  | 0.0680 |
| VASP | r2scan+rvv10 | 600 | Al16O24 | 8.921 | 6 | −379.18509 | −0.020 | 0.0148 |
| VASP | r2scan+rvv10 | 600 | Al16O24 | 8.921 | 18 | −379.18873 | 0.034 | 0.0150 |
| VASP | r2scan+rvv10 (spin) | 500 | Al2F6 | 10.828 | 13 | −61.48663 |  | 0.0070 |
| VASP | r2scan+rvv10 | 600 | Al2F6 | 10.349 | 10 | −61.48807 | 0.080 | 0.0012 |
| VASP | r2scan+rvv10 | 600 | Al2F6 | 10.349 | 40 | −61.48835 | 0.126 | 0.0000 |
| VASP | r2scan+rvv10 (spin) | 500 | Zr4O8 | 11.830 | 14 | −189.12728 |  | 0.0606 |
| VASP | r2scan+rvv10 | 600 | Zr4O8 | 11.688 | 10 | −189.20289 | 0.127 | 0.0070 |
| VASP | r2scan+rvv10 | 600 | Zr4O8 | 11.688 | 50 | −189.20403 | 0.124 | 0.0074 |
| VASP | r2scan+rvv10 (spin) | 500 | Po2O2Zr2 | 21.514 | 10 | −191.26541 |  | 0.9870 |
| VASP | r2scan+rvv10 | 600 | Po2O2Zr2 | 21.148 | 10 | −191.37459 | 0.187 | 0.0349 |
| VASP | r2scan+rvv10 | 600 | Po2O2Zr2 | 21.148 | 26 | −191.39379 | 0.140 | 0.0464 |
